# A search for the easiest sulfiding for F1-1: Ca3Cr2Ga2O3F18

Its self-consistent runs, the preliminary ones and those for corrections included. Energies and band edges depend on the cutoff and k-points, and different programs and functionals share no zero
| Program | Functional | Cutoff (eV) | Cell | Å³/atom | k-points | Energy (eV) | Pressure (GPa) | Largest force (eV/Å) |
| --- | --- | --- | --- | --- | --- | --- | --- | --- |
| VASP | r2scan+rvv10 (spin) | 500 | O8 | 12.975 | 12 | −45.84282 |  | 0.6843 |
| VASP | r2scan+rvv10 (spin) | 600 | O8 | 16.454 | 12 | −46.56325 | 0.070 | 0.0352 |
| VASP | r2scan+rvv10 (spin) | 600 | O8 | 16.393 | 9 | −46.56359 | 0.007 | 0.0042 |
| VASP | r2scan+rvv10 | 500 | O8 | 16.393 | 9 | −40.87265 |  | 0.2181 |
| VASP | r2scan+rvv10 (spin) | 500 | O8 | 16.393 | 9 | −46.54343 |  | 0.1065 |
| VASP | r2scan+rvv10 (spin) | 500 | O8 | 16.393 | 9 | −46.54144 |  | 0.0978 |
| VASP | r2scan+rvv10 (spin) | 500 | O16 | 16.393 | 9 | −93.06972 |  | 0.0945 |
| VASP | r2scan+rvv10 (spin) | 500 | O16 | 16.393 | 10 | −93.08538 |  | 0.0902 |
| VASP | r2scan+rvv10 (spin) | 600 | O8 | 16.393 | 26 | −46.56325 | −0.108 | 0.0045 |
| VASP | r2scan+rvv10 (spin) | 500 | O8 | 12.975 | 24 | −45.84319 |  | 0.6848 |
| VASP | r2scan+rvv10 (spin) | 500 | O8 | 12.975 | 24 | −46.15198 |  | 0.6853 |
| VASP | r2scan+rvv10 (spin) | 500 | O16 | 12.975 | 22 | −92.15458 |  | 0.7489 |
| VASP | r2scan+rvv10 (spin) | 500 | Ca1F2 | 13.533 | 10 | −30.16720 |  | 0.0000 |
| VASP | r2scan+rvv10 | 600 | Ca1F2 | 13.219 | 8 | −30.17696 | 0.033 | 0.0000 |
| VASP | r2scan+rvv10 | 600 | Ca1F2 | 13.219 | 29 | −30.17706 | 0.017 | 0.0000 |
| VASP | r2scan+rvv10 (spin) | 500 | Cr2F6 | 11.575 | 13 | −74.85068 |  | 0.0177 |
| VASP | r2scan+rvv10 (spin) | 600 | Cr2F6 | 11.191 | 10 | −74.88554 | 0.050 | 0.0009 |
| VASP | r2scan+rvv10 | 500 | Cr2F6 | 11.191 | 13 | −69.35728 |  | 0.3524 |
| VASP | r2scan+rvv10 (spin) | 500 | Cr2F6 | 11.191 | 13 | −74.86256 |  | 0.0130 |
| VASP | r2scan+rvv10 (spin) | 500 | Cr2F6 | 11.191 | 13 | −74.87899 |  | 0.0299 |
| VASP | r2scan+rvv10 (spin) | 500 | Cr4F12 | 11.191 | 16 | −149.72377 |  | 0.0511 |
| VASP | r2scan+rvv10 (spin) | 500 | Cr4F12 | 11.191 | 8 | −149.74212 |  | 0.0529 |
| VASP | r2scan+rvv10 (spin) | 600 | Cr2F6 | 11.191 | 32 | −74.90260 | −0.346 | 0.0463 |
| VASP | r2scan+rvv10 (spin) | 500 | Ga2F6 | 11.514 | 13 | −62.15331 |  | 0.0477 |
| VASP | r2scan+rvv10 | 600 | Ga2F6 | 11.168 | 10 | −62.16987 | −0.005 | 0.0019 |
| VASP | r2scan+rvv10 | 600 | Ga2F6 | 11.168 | 32 | −62.17049 | −0.066 | 0.0021 |
| VASP | r2scan+rvv10 (spin) | 500 | Cr1Ga1F6 | 11.720 | 14 | −68.48289 |  | 0.0373 |
| VASP | r2scan+rvv10 (spin) | 600 | Cr1Ga1F6 | 11.231 | 10 | −68.51746 | 0.033 | 0.0044 |
| VASP | r2scan+rvv10 | 500 | Cr1Ga1F6 | 11.231 | 14 | −65.20438 |  | 0.1986 |
| VASP | r2scan+rvv10 (spin) | 500 | Cr1Ga1F6 | 11.231 | 14 | −68.50697 |  | 0.0247 |
| VASP | r2scan+rvv10 (spin) | 500 | Cr2Ga2F12 | 11.231 | 20 | −137.00609 |  | 0.0260 |
| VASP | r2scan+rvv10 (spin) | 500 | Cr2Ga2F12 | 11.231 | 8 | −137.01563 |  | 0.0241 |
| VASP | r2scan+rvv10 (spin) | 600 | Cr1Ga1F6 | 11.231 | 40 | −68.51785 | 0.008 | 0.0042 |
| VASP | r2scan+rvv10 (spin) | 500 | Ca8Ga4F28 | 13.322 | 6 | −365.58950 |  | 0.0827 |
| VASP | r2scan+rvv10 | 600 | Ca8Ga4F28 | 13.079 | 5 | −365.60674 | 0.004 | 0.0111 |
| VASP | r2scan+rvv10 | 600 | Ca8Ga4F28 | 13.079 | 16 | −365.60747 | 0.286 | 0.0108 |
| VASP | r2scan+rvv10 (spin) | 500 | F10Ga2Ca2 | 13.972 | 12 | −122.42383 |  | 0.0773 |
| VASP | r2scan+rvv10 | 600 | F10Ga2Ca2 | 13.834 | 8 | −122.39071 | −0.039 | 0.0058 |
| VASP | r2scan+rvv10 | 600 | F10Ga2Ca2 | 13.834 | 33 | −122.39083 | −0.039 | 0.0057 |
| VASP | r2scan+rvv10 | 600 | S1H2 | 650.000 | 1 | −14.82476 | −0.001 | 0.0001 |
| VASP | r2scan+rvv10 | 600 | S1H2 | 650.000 | 1 | −14.82476 | −0.001 | 0.0002 |
| VASP | r2scan+rvv10 | 600 | O1H2 | 650.000 | 1 | −15.06426 | −0.002 | 0.0012 |
| VASP | r2scan+rvv10 | 600 | O1H2 | 650.000 | 1 | −15.06427 | −0.002 | 0.0012 |
| VASP | r2scan+rvv10 (spin) | 500 | Ca2S2O8 | 12.693 | 12 | −114.36569 |  | 0.0660 |
| VASP | r2scan+rvv10 | 600 | Ca2S2O8 | 12.461 | 12 | −114.44794 | 0.017 | 0.0021 |
| VASP | r2scan+rvv10 | 600 | Ca2S2O8 | 12.461 | 32 | −114.44789 | −0.066 | 0.0023 |
| VASP | r2scan+rvv10 (spin) | 500 | S4O8F8 | 16.488 | 6 | −132.81688 |  | 0.1752 |
| VASP | r2scan+rvv10 | 600 | S4O8F8 | 14.054 | 6 | −133.03305 | 0.024 | 0.0144 |
| VASP | r2scan+rvv10 | 600 | S4O8F8 | 14.178 | 6 | −133.03726 | 0.007 | 0.0025 |
| VASP | r2scan+rvv10 | 600 | S4O8F8 | 14.178 | 16 | −133.03765 | −0.084 | 0.0027 |
| VASP | r2scan+rvv10 (spin) | 500 | Cr1S6F2 | 20.071 | 11 | −75.33025 |  | 0.3156 |
| VASP | r2scan+rvv10 (spin) | 600 | Cr1S6F2 | 18.544 | 11 | −75.47347 | −0.057 | 0.0079 |
| VASP | r2scan+rvv10 (spin) | 600 | Cr1S6F2 | 18.526 | 14 | −75.47187 | 0.015 | 0.0079 |
| VASP | r2scan+rvv10 (spin) | 600 | Cr1S6F2 | 18.526 | 54 | −75.47187 | 0.114 | 0.0091 |
| VASP | r2scan+rvv10 (spin) | 500 | Cr2S12F4 | 18.526 | 14 | −150.93786 |  | 0.0354 |
| VASP | r2scan+rvv10 (spin) | 500 | Cr1S6F2 | 18.526 | 24 | −75.46101 |  | 0.0145 |
| VASP | r2scan+rvv10 (spin) | 600 | Cr1S6F2 | 18.526 | 42 | −75.47189 | 0.113 | 0.0091 |
